# Charges and bonding: Ta5Sb4As5Se8N18, polymorph S7

Calculated with VASP (r²SCAN+rVV10 and r²SCAN).

The nominal charges in Ta5Sb4As5Se8N18 are Ta +5, Sb +5, As +5, Se -2 and N -3.

Charges and bonding of Ta5Sb4As5Se8N18 in polymorph S7
Structure: S7 (P1), 40 atoms
Method: Bader basins of the density in r²SCAN with rVV10, by critic2

Bader charges (e) and basin volumes (Å³), as each element's mean (± is the change with lighter settings, and at least 0.01)
Ta: +2.07 ± 0.01, nominal charge +5, volume 12.4, sites from +1.57 to +2.36
Sb: +0.39 ± 0.01, nominal charge +5, volume 31.5, sites from +0.02 to +0.73
As: -0.02 ± 0.01, nominal charge +5, volume 27.2, sites from -0.25 to +0.24
Se: -0.70 ± 0.01, nominal charge -2, volume 30.6, sites from -0.85 to -0.47
N: -0.34 ± 0.01, nominal charge -3, volume 18.2, sites from -1.58 to +0.05
Nominal charges are assumed with the formula, for every polymorph alike, and need not be this structure's oxidation states

Hirshfeld charges (e), as each element's mean
Ta +0.35, Sb +0.14, As +0.02, Se -0.13, N -0.07

Least density on the line between neighbours (e/Å³), as a mean, with their mean distance and the ELF there
N–N: 4.81 at 1.10 Å, ELF 0.87
Ta–N: 0.84 at 2.07 Å, ELF 0.39
As–Se: 0.62 at 2.38 Å, ELF 0.72
As–As: 0.54 at 2.47 Å, ELF 0.77
Sb–As: 0.48 at 2.64 Å, ELF 0.73
Sb–Se: 0.45 at 2.64 Å, ELF 0.54
Ta–Se: 0.41 at 2.70 Å, ELF 0.44
Ta–Sb: 0.22 at 3.18 Å, ELF 0.33

Range of the smooth density's electrostatic energy at the nuclei, among each element's sites (eV; not core levels: no exchange, correlation or one-centre terms)
Ta 0.76, Sb 0.79, As 0.40, Se 0.89, N 3.24

Wall time and hardware
Rough PBE steps, only to start the orbitals (for the charges), in VASP at 600 eV, 40 atoms of S7 (P1), 28 k-points, 208 bands: 1729 s on 16 CPU cores (Intel(R) Xeon(R) Processor)
r²SCAN+rVV10, self-consistent (for the charges), in VASP at 600 eV, 40 atoms of S7 (P1), 28 k-points, 208 bands: 2023 s on 16 CPU cores (Intel(R) Xeon(R) Processor)
r²SCAN+rVV10, ELF of converged orbitals (for the charges), in VASP at 600 eV, 40 atoms of S7 (P1), 28 k-points, 208 bands: 33 s on 16 CPU cores (Intel(R) Xeon(R) Processor)
Rough PBE steps, only to start the orbitals (for the charges' error bars), in VASP at 500 eV, 40 atoms of S7 (P1), 8 k-points, 205 bands: 213 s on 16 CPU cores (AMD EPYC)
r²SCAN, self-consistent (for the charges' error bars), in VASP at 500 eV, 40 atoms of S7 (P1), 8 k-points, 205 bands: 365 s on 16 CPU cores (AMD EPYC)
Bader basins in critic2, 40 atoms of S7 (P1), grid 54×180×320: 9.6 s with 16 CPU threads (Intel(R) Xeon(R) Processor)
Hirshfeld charges in critic2, 40 atoms of S7 (P1), grid 54×180×320: 15.9 s with 16 CPU threads (Intel(R) Xeon(R) Processor)
